# Charges and bonding: Cs6SrCaEuHg2PbCl18, polymorph F4

The nominal charges in Cs6SrCaEuHg2PbCl18 are Cs +1, Sr +2, Ca +2, Eu +2, Hg +2, Pb +2 and Cl -1.

Charges and bonding of Cs6SrCaEuHg2PbCl18 in polymorph F4
Orderings: F4-1 (C2), 60 atoms, standing for 57% of the weight at 300 K; F4-49 (P1), 60 atoms, standing for 42% of the weight at 300 K; F4-316 (P1), 60 atoms, standing for 1% of the weight at 300 K
Each share includes any other orderings that were assigned to it
Spins: in F4-1 (C2) and F4-49 (P1) parallel, as relaxed; in F4-316 (P1) collinear, with opposed sublattices, the lowest order found in this cell; U − J: Eu 5.7 eV, as calculated in VASP for this composition, chosen within the range tried to match HSE06's gap
The orderings' spin orders differ, so the means and the spread mix that with the atoms' order
No gap as relaxed, with no U and the relaxation's own spin order: F4-1 (C2), F4-49 (P1) and F4-316 (P1)
Method: Bader basins of the density in r²SCAN+U with rVV10, by critic2
Means are weighted over the orderings

Bader charges (e) and basin volumes (Å³), as each element's mean (± is the change with lighter settings, and at least 0.01)
Cs: +0.88 ± 0.01, nominal charge +1, volume 40.0
Sr: +1.61 ± 0.01, nominal charge +2, volume 18.2
Ca: +1.58 ± 0.01, nominal charge +2, volume 12.8
Eu: +1.68 ± 0.01, nominal charge +2, volume 18.8, sites from +1.65 to +1.70
Hg: +0.90 ± 0.01, nominal charge +2, volume 20.2, sites from +0.88 to +0.96
Pb: +1.32 ± 0.02, nominal charge +2, volume 23.3, sites from +1.31 to +1.33
Cl: -0.74 ± 0.01, nominal charge -1, volume 34.2, sites from -0.83 to -0.60
Nominal charges are assumed with the formula, for every polymorph alike, and need not be this structure's oxidation states

Hirshfeld charges (e), as each element's mean
Cs +0.25, Sr +0.29, Ca +0.23, Eu +0.34, Hg +0.46, Pb +0.45, Cl -0.21

Least density on the line between neighbours (e/Å³), as a mean, with their mean distance and the ELF there
Hg–Cl: 0.31 at 2.70 Å, ELF 0.18
Eu–Cl: 0.26 at 2.77 Å, ELF 0.11
Pb–Cl: 0.25 at 2.83 Å, ELF 0.18
Ca–Cl: 0.20 at 2.70 Å, ELF 0.08
Sr–Cl: 0.20 at 2.83 Å, ELF 0.09
Cs–Cl: 0.05 at 3.75 Å, ELF 0.03
Cs–Hg: 0.02 at 4.51 Å, ELF 0.01
Cs–Ca: 0.02 at 4.51 Å, ELF 0.01, only in F4-316 (P1)

Range of the smooth density's electrostatic energy at the nuclei, among each element's sites (eV; not core levels: no exchange, correlation or one-centre terms)
F4-1 (C2): Cs 0.09, Sr 0.00, Ca 0.00, Eu 0.00, Hg 0.06, Pb 0.00, Cl 0.69
F4-49 (P1): Cs 0.33, Sr 0.31, Ca 0.04, Eu 0.45, Hg 0.16, Pb 0.05, Cl 0.82
F4-316 (P1): Cs 0.16, Sr 0.04, Ca 0.10, Eu 0.22, Hg 0.31, Pb 0.02, Cl 0.91

Moments of 0.1 μB or more, in spheres, in F4-1 (C2) (radii Eu 1.25 Å; the spin outside is missed, so projected moments can be larger)
Eu +6.72, +6.72

Wall time and hardware
r²SCAN+rVV10+U, self-consistent (for the charges), in VASP at 600 eV, 60 atoms of F4-1 (C2), 12 k-points, 345 bands: 12031 s on 60 CPU cores (Intel(R) Xeon(R) Processor)
r²SCAN+rVV10+U, ELF of converged orbitals (for the charges), in VASP at 600 eV, 60 atoms of F4-1 (C2), 12 k-points, 345 bands: 130 s on 60 CPU cores (Intel(R) Xeon(R) Processor)
r²SCAN+U, self-consistent (for the charges' error bars), in VASP at 500 eV, 60 atoms of F4-1 (C2), 1 k-point, 345 bands: 1627 s on 30 CPU cores (AMD EPYC)
HSE06, self-consistent from converged r²SCAN+U orbitals (for the charges' error bars; the 2 passes that it took to settle the electrons), in VASP at 500 eV, 60 atoms of F4-1 (C2), 1 k-point, 300 bands: 10261 s on 30 CPU cores (AMD EPYC)
r²SCAN+rVV10+U, self-consistent (for the charges), in VASP at 600 eV, 60 atoms of F4-49 (P1), 8 k-points, 345 bands: 4946 s on 60 CPU cores (AMD EPYC)
r²SCAN+rVV10+U, ELF of converged orbitals (for the charges), in VASP at 600 eV, 60 atoms of F4-49 (P1), 8 k-points, 345 bands: 132 s on 60 CPU cores (AMD EPYC)
r²SCAN+U, self-consistent (for the charges' error bars), in VASP at 500 eV, 60 atoms of F4-49 (P1), 1 k-point, 345 bands: 940 s on 30 CPU cores (AMD EPYC)
HSE06, self-consistent from converged r²SCAN+U orbitals (for the charges' error bars; the 2 passes that it took to settle the electrons), in VASP at 500 eV, 60 atoms of F4-49 (P1), 1 k-point, 300 bands: 6832 s on 30 CPU cores (AMD EPYC)
r²SCAN+rVV10+U, self-consistent (for the charges), in VASP at 600 eV, 60 atoms of F4-316 (P1), 8 k-points, 345 bands: 15702 s on 60 CPU cores (AMD EPYC)
r²SCAN+rVV10+U, ELF of converged orbitals (for the charges), in VASP at 600 eV, 60 atoms of F4-316 (P1), 8 k-points, 345 bands: 83 s on 60 CPU cores (AMD EPYC)
r²SCAN+U, self-consistent (for the charges' error bars), in VASP at 500 eV, 60 atoms of F4-316 (P1), 1 k-point, 345 bands: 4311 s on 30 CPU cores (Intel(R) Xeon(R) Processor)
HSE06, self-consistent from converged r²SCAN+U orbitals (for the charges' error bars; the 2 passes that it took to settle the electrons), in VASP at 500 eV, 60 atoms of F4-316 (P1), 1 k-point, 300 bands: 9307 s on 30 CPU cores (Intel(R) Xeon(R) Processor)
Bader basins in critic2, 60 atoms of F4-1 (C2), grid 160×180×250: 17.2 s with 16 CPU threads (Intel(R) Xeon(R) Processor)
Hirshfeld charges in critic2, 60 atoms of F4-1 (C2), grid 160×180×250: 42.0 s with 16 CPU threads (Intel(R) Xeon(R) Processor)
Bader basins in critic2, 60 atoms of F4-49 (P1), grid 160×180×250: 40.1 s with 16 CPU threads (AMD EPYC)
Hirshfeld charges in critic2, 60 atoms of F4-49 (P1), grid 160×180×250: 39.1 s with 16 CPU threads (AMD EPYC)
Bader basins in critic2, 60 atoms of F4-316 (P1), grid 160×180×250: 25.7 s with 16 CPU threads (AMD EPYC)
Hirshfeld charges in critic2, 60 atoms of F4-316 (P1), grid 160×180×250: 48.9 s with 16 CPU threads (AMD EPYC)
